# A pull to the peak of the stress for F1-1: CrGaS3O12

Its self-consistent runs, the preliminary ones and those for corrections included. Energies and band edges depend on the cutoff and k-points, and different programs and functionals share no zero. A gap that is reported also takes in k-points off these meshes
| Program | Functional | Cutoff (eV) | Cell | Å³/atom | k-points | Energy (eV) | Band edges on its mesh (eV) | Pressure (GPa) | Largest force (eV/Å) |
| --- | --- | --- | --- | --- | --- | --- | --- | --- | --- |
| Our DFT code | r2scan+rvv10 (spin) | 500 | Ga2Cr2S6O24 | 12.081 | 6 | −33407.06605 | 4.0889 7.4656 | 0.458 | 0.1988 |
| Our DFT code | r2scan+rvv10 (spin) | 500 | Ga2Cr2S6O24 | 12.091 | 6 | −33407.07170 | 4.0833 7.4558 | −0.010 | 0.0094 |
| Our DFT code | r2scan+rvv10 (spin) | 500 | Ga2Cr2S6O24 | 12.091 | 19 | −33407.07181 | 4.0821 7.4392 | −0.010 | 0.0095 |
| Our DFT code | r2scan+rvv10 (spin) | 500 | Ga2Cr2S6O24 | 12.144 | 26 | −33407.05816 | 4.0138 7.3537 | −0.266 | 0.0013 |
| Our DFT code | r2scan+rvv10 (spin) | 500 | Ga2Cr2S6O24 | 12.266 | 26 | −33407.04822 | 3.8665 7.1722 | −0.914 | 0.0024 |
| Our DFT code | r2scan+rvv10 (spin) | 500 | Ga2Cr2S6O24 | 12.266 | 26 | −33407.04070 | 3.8688 7.1702 | −0.964 | 0.0017 |
| Our DFT code | r2scan+rvv10 (spin) | 500 | Ga2Cr2S6O24 | 12.143 | 26 | −33407.04893 | 4.0136 7.3478 | −0.233 | 0.0011 |
| Our DFT code | r2scan+rvv10 (spin) | 500 | Ga2Cr2S6O24 | 12.143 | 26 | −33407.04753 | 4.0144 7.3400 | −0.271 | 0.0014 |
| Our DFT code | r2scan+rvv10 (spin) | 500 | Ga2Cr2S6O24 | 12.143 | 26 | −33407.04553 | 4.0141 7.3455 | −0.269 | 0.0015 |
| Our DFT code | r2scan+rvv10 (spin) | 500 | Ga2Cr2S6O24 | 12.157 | 26 | −33407.05953 | 3.9976 7.3445 | −0.324 | 0.0021 |
| Our DFT code | r2scan+rvv10 (spin) | 500 | Ga2Cr2S6O24 | 12.347 | 26 | −33406.87634 | 3.7622 7.0196 | −1.258 | 0.0003 |
| Our DFT code | r2scan+rvv10 (spin) | 500 | Ga2Cr2S6O24 | 12.351 | 26 | −33406.87650 | 3.7579 7.0127 | −1.278 | 0.0017 |
| Our DFT code | r2scan+rvv10 (spin) | 500 | Ga2Cr2S6O24 | 12.594 | 26 | −33406.32992 | 3.4471 6.5242 | −2.662 | 0.0050 |
| Our DFT code | r2scan+rvv10 (spin) | 500 | Ga2Cr2S6O24 | 12.527 | 26 | −33406.34908 | 3.5135 6.5789 | −2.562 | 0.0097 |
| Our DFT code | r2scan+rvv10 (spin) | 500 | Ga2Cr2S6O24 | 12.460 | 26 | −33406.35406 | 3.5861 6.6614 | −2.304 | 0.0096 |
| Our DFT code | r2scan+rvv10 (spin) | 500 | Ga2Cr2S6O24 | 12.438 | 26 | −33406.35444 | 3.6105 6.6920 | −2.217 | 0.0097 |
| Our DFT code | r2scan+rvv10 (spin) | 500 | Ga2Cr2S6O24 | 12.494 | 26 | −33405.50906 | 3.5484 6.3964 | −3.214 | 0.0045 |
| Our DFT code | r2scan+rvv10 (spin) | 500 | Ga2Cr2S6O24 | 12.622 | 26 | −33405.53768 | 3.4193 6.2574 | −3.484 | 0.0028 |
| Our DFT code | r2scan+rvv10 (spin) | 500 | Ga2Cr2S6O24 | 12.601 | 26 | −33405.53789 | 3.4419 6.2856 | −3.376 | 0.0079 |
| Our DFT code | r2scan+rvv10 (spin) | 500 | Ga2Cr2S6O24 | 12.745 | 26 | −33404.42794 | 3.3250 5.9204 | −4.108 | 0.0062 |
| Our DFT code | r2scan+rvv10 (spin) | 500 | Ga2Cr2S6O24 | 12.801 | 26 | −33404.43862 | 3.2728 5.8645 | −4.091 | 0.0069 |
| Our DFT code | r2scan+rvv10 (spin) | 500 | Ga2Cr2S6O24 | 12.828 | 26 | −33404.43978 | 3.2488 5.8337 | −4.137 | 0.0115 |
| Our DFT code | r2scan+rvv10 (spin) | 500 | Ga2Cr2S6O24 | 13.041 | 26 | −33403.93065 | 3.2366 5.8080 | −2.541 | 0.0022 |
| Our DFT code | r2scan+rvv10 (spin) | 500 | Ga2Cr2S6O24 | 13.206 | 26 | −33404.21979 | 3.1042 5.7405 | −2.195 | 0.0050 |
| Our DFT code | r2scan+rvv10 (spin) | 500 | Ga2Cr2S6O24 | 13.422 | 26 | −33404.42235 | 2.9450 5.6346 | −1.861 | 0.0072 |
| Our DFT code | r2scan+rvv10 (spin) | 500 | Ga2Cr2S6O24 | 13.623 | 26 | −33404.51796 | 2.7352 5.4854 | −1.791 | 0.0064 |
| Our DFT code | r2scan+rvv10 (spin) | 500 | Ga2Cr2S6O24 | 13.654 | 26 | −33404.54301 | 2.6768 5.4504 | −1.695 | 0.0060 |
| Our DFT code | r2scan+rvv10 (spin) | 500 | Ga2Cr2S6O24 | 13.688 | 26 | −33404.57711 | 2.5925 5.3815 | −1.702 | 0.0098 |
| Our DFT code | r2scan+rvv10 (spin) | 500 | Ga2Cr2S6O24 | 13.682 | 26 | −33404.58540 | 2.5858 5.3779 | −1.655 | 0.0028 |
| Our DFT code | r2scan+rvv10 (spin) | 500 | Ga2Cr2S6O24 | 13.688 | 26 | −33404.58720 | 2.5774 5.3773 | −1.651 | 0.0125 |
| Our DFT code | r2scan+rvv10 (spin) | 500 | Ga2Cr2S6O24 | 13.682 | 26 | −33404.58510 | 2.5874 5.3754 | −1.658 | 0.0084 |
| Our DFT code | r2scan+rvv10 (spin) | 500 | Ga2Cr2S6O24 | 13.684 | 26 | −33404.58651 | 2.5837 5.3774 | −1.650 | 0.0081 |
| Our DFT code | r2scan+rvv10 (spin) | 500 | Ga2Cr2S6O24 | 12.716 | 26 | −33405.01348 | 3.3339 6.0416 | −3.940 | 0.0059 |
| Our DFT code | r2scan+rvv10 (spin) | 500 | Ga2Cr2S6O24 | 12.705 | 26 | −33405.01409 | 3.3448 6.0547 | −3.919 | 0.0114 |
| Our DFT code | r2scan+rvv10 (spin) | 500 | Ga2Cr2S6O24 | 12.936 | 26 | −33404.27054 | 3.3344 5.9861 | −2.258 | 0.0092 |
| Our DFT code | r2scan+rvv10 (spin) | 500 | Ga2Cr2S6O24 | 13.126 | 26 | −33404.52840 | 3.1916 5.8998 | −1.878 | 0.0047 |
| Our DFT code | r2scan+rvv10 (spin) | 500 | Ga2Cr2S6O24 | 13.353 | 26 | −33404.67482 | 3.0019 5.7798 | −1.654 | 0.0084 |
| Our DFT code | r2scan+rvv10 (spin) | 500 | Ga2Cr2S6O24 | 13.545 | 26 | −33404.74543 | 2.8249 5.6428 | −1.497 | 0.0016 |
| Our DFT code | r2scan+rvv10 (spin) | 500 | Ga2Cr2S6O24 | 13.568 | 26 | −33404.76140 | 2.7847 5.6189 | −1.388 | 0.0081 |
| Our DFT code | r2scan+rvv10 (spin) | 500 | Ga2Cr2S6O24 | 13.595 | 26 | −33404.78114 | 2.7178 5.5701 | −1.335 | 0.0052 |
| Our DFT code | r2scan+rvv10 (spin) | 500 | Ga2Cr2S6O24 | 13.606 | 26 | −33404.80117 | 2.6551 5.5326 | −1.323 | 0.0040 |
| Our DFT code | r2scan+rvv10 (spin) | 500 | Ga2Cr2S6O24 | 13.603 | 26 | −33404.83623 | 2.6183 5.5130 | −1.281 | 0.0032 |
| Our DFT code | r2scan+rvv10 (spin) | 500 | Ga2Cr2S6O24 | 13.604 | 26 | −33404.86875 | 2.5683 5.5811 | −0.950 | 0.0031 |
| Our DFT code | r2scan+rvv10 (spin) | 500 | Ga2Cr2S6O24 | 13.645 | 26 | −33404.88998 | 2.5549 5.5038 | −1.335 | 0.0106 |
| Our DFT code | r2scan+rvv10 (spin) | 500 | Ga2Cr2S6O24 | 13.644 | 26 | −33404.89507 | 2.5500 5.5159 | −1.341 | 0.0076 |
| Our DFT code | r2scan+rvv10 (spin) | 500 | Ga2Cr2S6O24 | 13.628 | 26 | −33404.89700 | 2.5622 5.5390 | −1.309 | 0.0095 |
| Our DFT code | r2scan+rvv10 (spin) | 500 | Ga2Cr2S6O24 | 13.600 | 26 | −33404.89600 | 2.5863 5.5672 | −1.220 | 0.0075 |
| Our DFT code | r2scan+rvv10 (spin) | 500 | Ga2Cr2S6O24 | 12.767 | 26 | −33404.73037 | 3.2930 5.9387 | −4.101 | 0.0113 |
| Our DFT code | r2scan+rvv10 (spin) | 500 | Ga2Cr2S6O24 | 12.888 | 26 | −33404.43985 | 3.3764 6.0772 | −2.099 | 0.0043 |
| Our DFT code | r2scan+rvv10 (spin) | 500 | Ga2Cr2S6O24 | 13.095 | 26 | −33404.67337 | 3.2253 5.9717 | −1.733 | 0.0035 |
| Our DFT code | r2scan+rvv10 (spin) | 500 | Ga2Cr2S6O24 | 13.307 | 26 | −33404.78395 | 3.0524 5.8576 | −1.556 | 0.0031 |
| Our DFT code | r2scan+rvv10 (spin) | 500 | Ga2Cr2S6O24 | 13.486 | 26 | −33404.83985 | 2.8868 5.7368 | −1.385 | 0.0111 |
| Our DFT code | r2scan+rvv10 (spin) | 500 | Ga2Cr2S6O24 | 13.500 | 26 | −33404.85011 | 2.8662 5.7292 | −1.252 | 0.0038 |
| Our DFT code | r2scan+rvv10 (spin) | 500 | Ga2Cr2S6O24 | 13.538 | 26 | −33404.86016 | 2.8071 5.6826 | −1.176 | 0.0046 |
| Our DFT code | r2scan+rvv10 (spin) | 500 | Ga2Cr2S6O24 | 13.551 | 26 | −33404.87023 | 2.7656 5.6518 | −1.121 | 0.0067 |
| Our DFT code | r2scan+rvv10 (spin) | 500 | Ga2Cr2S6O24 | 13.571 | 26 | −33404.90737 | 2.6516 5.5881 | −1.122 | 0.0091 |
| Our DFT code | r2scan+rvv10 (spin) | 500 | Ga2Cr2S6O24 | 13.576 | 26 | −33404.89495 | 2.5930 5.6002 | −0.836 | 0.0093 |
| Our DFT code | r2scan+rvv10 (spin) | 500 | Ga2Cr2S6O24 | 13.594 | 26 | −33404.97313 | 2.6049 5.5995 | −1.182 | 0.0093 |
| Our DFT code | r2scan+rvv10 (spin) | 500 | Ga2Cr2S6O24 | 13.581 | 26 | −33404.98128 | 2.6117 5.6244 | −1.116 | 0.0059 |
| Our DFT code | r2scan+rvv10 (spin) | 500 | Ga2Cr2S6O24 | 13.562 | 26 | −33404.98139 | 2.6293 5.6456 | −1.015 | 0.0054 |
| Our DFT code | r2scan+rvv10 (spin) | 500 | Ga2Cr2S6O24 | 13.563 | 26 | −33404.98173 | 2.6276 5.6440 | −1.026 | 0.0037 |
